# Tests for magnetic moments: Mg2SbP3O12

The nominal charges in Mg2SbP3O12 are Mg +2, Sb +5, P +5 and O -2.

Our DFT code, spin-polarised r²SCAN, polymorph S2, seeded moments: parallel (some lines and columns)
Crystal: 36 atoms, lattice volume = 483.029 Å³
Starting moments: Σ|m| = 36 μB on 36 of 36 sites
SCF iter   1: F=-38909.152158 eV  dr2=5.06e1  M=0.000 μB ∫|m|=3.427 μB
SCF iter   2: F=-38924.298798 eV  dr2=1.56e1  M=0.000 μB ∫|m|=2.400 μB
SCF iter   9: F=-38929.153976 eV  dr2=7.50e-5  M=0.000 μB ∫|m|=0.189 μB
SCF iter  17: F=-38929.155320 eV  dr2=3.64e-10  M=0.000 μB ∫|m|=0.000 μB
SCF converged after 17 iterations
Magnetization: 0.0000 μB (122.0000 up, 122.0000 down)
Absolute magnetization: 0.0000 μB (∫|ρ↑−ρ↓|, with the PAW one-centre terms)
E sigma→0 (E₀):  -38929.155320 eV

Our DFT code, spin-polarised r²SCAN, polymorph S2, seeded moments: opposed 1 (some lines and columns)
Crystal: 36 atoms, lattice volume = 483.029 Å³
Starting moments: Σ|m| = 36 μB on 36 of 36 sites
SCF iter   1: F=-38908.540584 eV  dr2=5.00e1  M=0.000 μB ∫|m|=5.793 μB
SCF iter   2: F=-38923.756886 eV  dr2=1.54e1  M=0.000 μB ∫|m|=4.794 μB
SCF iter  10: F=-38929.155199 eV  dr2=2.03e-5  M=0.000 μB ∫|m|=0.050 μB
SCF iter  18: F=-38929.155320 eV  dr2=5.19e-11  M=0.000 μB ∫|m|=0.000 μB
SCF converged after 18 iterations
Magnetization: 0.0000 μB (122.0000 up, 122.0000 down)
Absolute magnetization: 0.0000 μB (∫|ρ↑−ρ↓|, with the PAW one-centre terms)
E sigma→0 (E₀):  -38929.155320 eV

Our DFT code, spin-polarised r²SCAN, polymorph S2, seeded moments: opposed 2 (some lines and columns)
Crystal: 36 atoms, lattice volume = 483.029 Å³
Starting moments: Σ|m| = 36 μB on 36 of 36 sites
SCF iter   1: F=-38908.674361 eV  dr2=5.01e1  M=0.000 μB ∫|m|=5.069 μB
SCF iter   2: F=-38923.830463 eV  dr2=1.55e1  M=0.000 μB ∫|m|=4.121 μB
SCF iter  10: F=-38929.155188 eV  dr2=2.00e-5  M=0.000 μB ∫|m|=0.051 μB
SCF iter  18: F=-38929.155320 eV  dr2=5.15e-11  M=0.000 μB ∫|m|=0.000 μB
SCF converged after 18 iterations
Magnetization: 0.0000 μB (122.0000 up, 122.0000 down)
Absolute magnetization: 0.0000 μB (∫|ρ↑−ρ↓|, with the PAW one-centre terms)
E sigma→0 (E₀):  -38929.155320 eV

Our DFT code, spin-polarised r²SCAN, polymorph S3, seeded moments: parallel (some lines and columns)
Crystal: 36 atoms, lattice volume = 437.766 Å³
Starting moments: Σ|m| = 36 μB on 36 of 36 sites
SCF iter   1: F=-38906.631132 eV  dr2=5.38e1  M=0.000 μB ∫|m|=3.421 μB
SCF iter   2: F=-38923.259266 eV  dr2=1.69e1  M=0.000 μB ∫|m|=2.375 μB
SCF iter   9: F=-38929.047476 eV  dr2=5.38e-5  M=0.000 μB ∫|m|=0.183 μB
SCF iter  17: F=-38929.048749 eV  dr2=2.78e-10  M=0.000 μB ∫|m|=0.000 μB
SCF converged after 17 iterations
Magnetization: 0.0000 μB (122.0000 up, 122.0000 down)
Absolute magnetization: 0.0000 μB (∫|ρ↑−ρ↓|, with the PAW one-centre terms)
E sigma→0 (E₀):  -38929.048749 eV

Our DFT code, spin-polarised r²SCAN, polymorph S3, seeded moments: opposed 1 (some lines and columns)
Crystal: 36 atoms, lattice volume = 437.766 Å³
Starting moments: Σ|m| = 36 μB on 36 of 36 sites
SCF iter   1: F=-38906.071989 eV  dr2=5.31e1  M=0.000 μB ∫|m|=5.647 μB
SCF iter   2: F=-38922.679740 eV  dr2=1.68e1  M=0.000 μB ∫|m|=4.639 μB
SCF iter  10: F=-38929.048675 eV  dr2=1.48e-5  M=0.000 μB ∫|m|=0.037 μB
SCF iter  18: F=-38929.048749 eV  dr2=4.60e-11  M=0.000 μB ∫|m|=0.000 μB
SCF converged after 18 iterations
Magnetization: 0.0000 μB (122.0000 up, 122.0000 down)
Absolute magnetization: 0.0000 μB (∫|ρ↑−ρ↓|, with the PAW one-centre terms)
E sigma→0 (E₀):  -38929.048749 eV

Our DFT code, spin-polarised r²SCAN, polymorph S3, seeded moments: opposed 2 (some lines and columns)
Crystal: 36 atoms, lattice volume = 437.766 Å³
Starting moments: Σ|m| = 36 μB on 36 of 36 sites
SCF iter   1: F=-38906.173451 eV  dr2=5.32e1  M=0.000 μB ∫|m|=5.197 μB
SCF iter   2: F=-38922.788111 eV  dr2=1.68e1  M=0.000 μB ∫|m|=4.212 μB
SCF iter  10: F=-38929.048648 eV  dr2=8.11e-5  M=0.000 μB ∫|m|=0.034 μB
SCF iter  18: F=-38929.048749 eV  dr2=5.53e-11  M=0.000 μB ∫|m|=0.000 μB
SCF converged after 18 iterations
Magnetization: 0.0000 μB (122.0000 up, 122.0000 down)
Absolute magnetization: 0.0000 μB (∫|ρ↑−ρ↓|, with the PAW one-centre terms)
E sigma→0 (E₀):  -38929.048749 eV

Our DFT code, spin-polarised r²SCAN, polymorph S10, seeded moments: parallel (some lines and columns)
Crystal: 36 atoms, lattice volume = 490.770 Å³
Starting moments: Σ|m| = 36 μB on 36 of 36 sites
SCF iter   1: F=-38908.619079 eV  dr2=5.13e1  M=0.000 μB ∫|m|=3.430 μB
SCF iter   2: F=-38924.066405 eV  dr2=1.58e1  M=0.000 μB ∫|m|=2.405 μB
SCF iter   9: F=-38928.978335 eV  dr2=8.13e-5  M=0.000 μB ∫|m|=0.189 μB
SCF iter  17: F=-38928.979687 eV  dr2=4.07e-10  M=0.000 μB ∫|m|=0.000 μB
SCF converged after 17 iterations
Magnetization: 0.0000 μB (122.0000 up, 122.0000 down)
Absolute magnetization: 0.0000 μB (∫|ρ↑−ρ↓|, with the PAW one-centre terms)
E sigma→0 (E₀):  -38928.979687 eV

Our DFT code, spin-polarised r²SCAN, polymorph S10, seeded moments: opposed 1 (some lines and columns)
Crystal: 36 atoms, lattice volume = 490.770 Å³
Starting moments: Σ|m| = 36 μB on 36 of 36 sites
SCF iter   1: F=-38908.049638 eV  dr2=5.06e1  M=0.000 μB ∫|m|=5.786 μB
SCF iter   2: F=-38923.515901 eV  dr2=1.55e1  M=0.000 μB ∫|m|=4.788 μB
SCF iter  10: F=-38928.979544 eV  dr2=1.94e-5  M=0.000 μB ∫|m|=0.055 μB
SCF iter  18: F=-38928.979687 eV  dr2=6.76e-11  M=0.000 μB ∫|m|=0.000 μB
SCF converged after 18 iterations
Magnetization: 0.0000 μB (122.0000 up, 122.0000 down)
Absolute magnetization: 0.0000 μB (∫|ρ↑−ρ↓|, with the PAW one-centre terms)
E sigma→0 (E₀):  -38928.979687 eV

Our DFT code, spin-polarised r²SCAN, polymorph S10, seeded moments: opposed 2 (some lines and columns)
Crystal: 36 atoms, lattice volume = 490.770 Å³
Starting moments: Σ|m| = 36 μB on 36 of 36 sites
SCF iter   1: F=-38908.165153 eV  dr2=5.08e1  M=0.000 μB ∫|m|=4.942 μB
SCF iter   2: F=-38923.629183 eV  dr2=1.56e1  M=0.000 μB ∫|m|=4.026 μB
SCF iter  10: F=-38928.979553 eV  dr2=2.21e-5  M=0.000 μB ∫|m|=0.050 μB
SCF iter  18: F=-38928.979687 eV  dr2=7.03e-11  M=0.000 μB ∫|m|=0.000 μB
SCF converged after 18 iterations
Magnetization: 0.0000 μB (122.0000 up, 122.0000 down)
Absolute magnetization: 0.0000 μB (∫|ρ↑−ρ↓|, with the PAW one-centre terms)
E sigma→0 (E₀):  -38928.979687 eV

Our DFT code, spin-polarised r²SCAN, polymorph S11, seeded moments: parallel (some lines and columns)
Crystal: 36 atoms, lattice volume = 503.774 Å³
Starting moments: Σ|m| = 36 μB on 36 of 36 sites
SCF iter   1: F=-38908.064289 eV  dr2=5.25e1  M=0.000 μB ∫|m|=3.433 μB
SCF iter   2: F=-38924.018000 eV  dr2=1.59e1  M=0.000 μB ∫|m|=2.413 μB
SCF iter   9: F=-38928.984440 eV  dr2=8.44e-5  M=0.000 μB ∫|m|=0.190 μB
SCF iter  17: F=-38928.985805 eV  dr2=4.22e-10  M=0.000 μB ∫|m|=0.000 μB
SCF converged after 17 iterations
Magnetization: 0.0000 μB (122.0000 up, 122.0000 down)
Absolute magnetization: 0.0000 μB (∫|ρ↑−ρ↓|, with the PAW one-centre terms)
E sigma→0 (E₀):  -38928.985805 eV

Our DFT code, spin-polarised r²SCAN, polymorph S11, seeded moments: opposed 1 (some lines and columns)
Crystal: 36 atoms, lattice volume = 503.774 Å³
Starting moments: Σ|m| = 36 μB on 36 of 36 sites
SCF iter   1: F=-38907.590037 eV  dr2=5.17e1  M=0.000 μB ∫|m|=5.643 μB
SCF iter   2: F=-38923.487468 eV  dr2=1.57e1  M=0.000 μB ∫|m|=4.670 μB
SCF iter  10: F=-38928.985583 eV  dr2=3.85e-5  M=0.000 μB ∫|m|=0.069 μB
SCF iter  18: F=-38928.985805 eV  dr2=9.59e-11  M=0.000 μB ∫|m|=0.000 μB
SCF converged after 18 iterations
Magnetization: 0.0000 μB (122.0000 up, 122.0000 down)
Absolute magnetization: 0.0000 μB (∫|ρ↑−ρ↓|, with the PAW one-centre terms)
E sigma→0 (E₀):  -38928.985805 eV

Our DFT code, spin-polarised r²SCAN, polymorph S11, seeded moments: opposed 2 (some lines and columns)
Crystal: 36 atoms, lattice volume = 503.774 Å³
Starting moments: Σ|m| = 36 μB on 36 of 36 sites
SCF iter   1: F=-38907.596837 eV  dr2=5.19e1  M=0.000 μB ∫|m|=5.074 μB
SCF iter   2: F=-38923.590419 eV  dr2=1.57e1  M=0.000 μB ∫|m|=4.137 μB
SCF iter  10: F=-38928.985627 eV  dr2=2.32e-5  M=0.000 μB ∫|m|=0.061 μB
SCF iter  18: F=-38928.985805 eV  dr2=9.28e-11  M=0.000 μB ∫|m|=0.000 μB
SCF converged after 18 iterations
Magnetization: 0.0000 μB (122.0000 up, 122.0000 down)
Absolute magnetization: 0.0000 μB (∫|ρ↑−ρ↓|, with the PAW one-centre terms)
E sigma→0 (E₀):  -38928.985805 eV

Our DFT code, spin-polarised r²SCAN, polymorph S13, seeded moments: parallel (some lines and columns)
Crystal: 36 atoms, lattice volume = 487.515 Å³
Starting moments: Σ|m| = 36 μB on 36 of 36 sites
SCF iter   1: F=-38908.406105 eV  dr2=5.17e1  M=0.000 μB ∫|m|=3.435 μB
SCF iter   2: F=-38923.933836 eV  dr2=1.60e1  M=0.000 μB ∫|m|=2.406 μB
SCF iter  10: F=-38928.956943 eV  dr2=1.80e-5  M=0.000 μB ∫|m|=0.039 μB
SCF iter  18: F=-38928.957010 eV  dr2=9.96e-11  M=0.000 μB ∫|m|=0.000 μB
SCF converged after 18 iterations
Magnetization: 0.0000 μB (122.0000 up, 122.0000 down)
Absolute magnetization: 0.0000 μB (∫|ρ↑−ρ↓|, with the PAW one-centre terms)
E sigma→0 (E₀):  -38928.957010 eV

Our DFT code, spin-polarised r²SCAN, polymorph S13, seeded moments: opposed 1 (some lines and columns)
Crystal: 36 atoms, lattice volume = 487.515 Å³
Starting moments: Σ|m| = 36 μB on 36 of 36 sites
SCF iter   1: F=-38907.836634 eV  dr2=5.10e1  M=0.000 μB ∫|m|=5.777 μB
SCF iter   2: F=-38923.398317 eV  dr2=1.58e1  M=0.000 μB ∫|m|=4.769 μB
SCF iter  10: F=-38928.956837 eV  dr2=2.56e-5  M=0.000 μB ∫|m|=0.061 μB
SCF iter  18: F=-38928.957010 eV  dr2=8.69e-11  M=0.000 μB ∫|m|=0.000 μB
SCF converged after 18 iterations
Magnetization: 0.0000 μB (122.0000 up, 122.0000 down)
Absolute magnetization: 0.0000 μB (∫|ρ↑−ρ↓|, with the PAW one-centre terms)
E sigma→0 (E₀):  -38928.957010 eV

Our DFT code, spin-polarised r²SCAN, polymorph S13, seeded moments: opposed 2 (some lines and columns)
Crystal: 36 atoms, lattice volume = 487.515 Å³
Starting moments: Σ|m| = 36 μB on 36 of 36 sites
SCF iter   1: F=-38907.852884 eV  dr2=5.13e1  M=0.000 μB ∫|m|=5.042 μB
SCF iter   2: F=-38923.499881 eV  dr2=1.58e1  M=0.000 μB ∫|m|=4.067 μB
SCF iter  10: F=-38928.956875 eV  dr2=2.41e-5  M=0.000 μB ∫|m|=0.051 μB
SCF iter  18: F=-38928.957010 eV  dr2=1.01e-10  M=0.000 μB ∫|m|=0.000 μB
SCF converged after 18 iterations
Magnetization: 0.0000 μB (122.0000 up, 122.0000 down)
Absolute magnetization: 0.0000 μB (∫|ρ↑−ρ↓|, with the PAW one-centre terms)
E sigma→0 (E₀):  -38928.957010 eV

Our DFT code, spin-polarised r²SCAN, polymorph S15, seeded moments: parallel (some lines and columns)
Crystal: 36 atoms, lattice volume = 503.775 Å³
Starting moments: Σ|m| = 36 μB on 36 of 36 sites
SCF iter   1: F=-38907.655198 eV  dr2=5.32e1  M=0.000 μB ∫|m|=3.438 μB
SCF iter   2: F=-38923.802682 eV  dr2=1.62e1  M=0.000 μB ∫|m|=2.421 μB
SCF iter   9: F=-38928.905254 eV  dr2=8.84e-5  M=0.000 μB ∫|m|=0.190 μB
SCF iter  17: F=-38928.906624 eV  dr2=5.65e-10  M=0.000 μB ∫|m|=0.000 μB
SCF converged after 17 iterations
Magnetization: 0.0000 μB (122.0000 up, 122.0000 down)
Absolute magnetization: 0.0000 μB (∫|ρ↑−ρ↓|, with the PAW one-centre terms)
E sigma→0 (E₀):  -38928.906624 eV

Our DFT code, spin-polarised r²SCAN, polymorph S15, seeded moments: opposed 1 (some lines and columns)
Crystal: 36 atoms, lattice volume = 503.775 Å³
Starting moments: Σ|m| = 36 μB on 36 of 36 sites
SCF iter   1: F=-38907.105829 eV  dr2=5.25e1  M=0.000 μB ∫|m|=5.778 μB
SCF iter   2: F=-38923.272715 eV  dr2=1.60e1  M=0.000 μB ∫|m|=4.782 μB
SCF iter  10: F=-38928.906469 eV  dr2=3.36e-5  M=0.000 μB ∫|m|=0.056 μB
SCF iter  18: F=-38928.906624 eV  dr2=8.90e-11  M=0.000 μB ∫|m|=0.000 μB
SCF converged after 18 iterations
Magnetization: 0.0000 μB (122.0000 up, 122.0000 down)
Absolute magnetization: 0.0000 μB (∫|ρ↑−ρ↓|, with the PAW one-centre terms)
E sigma→0 (E₀):  -38928.906624 eV

Our DFT code, spin-polarised r²SCAN, polymorph S15, seeded moments: opposed 2 (some lines and columns)
Crystal: 36 atoms, lattice volume = 503.775 Å³
Starting moments: Σ|m| = 36 μB on 36 of 36 sites
SCF iter   1: F=-38907.132147 eV  dr2=5.27e1  M=0.000 μB ∫|m|=4.876 μB
SCF iter   2: F=-38923.397999 eV  dr2=1.60e1  M=0.000 μB ∫|m|=3.969 μB
SCF iter  10: F=-38928.906433 eV  dr2=2.37e-5  M=0.000 μB ∫|m|=0.062 μB
SCF iter  18: F=-38928.906624 eV  dr2=1.13e-10  M=0.000 μB ∫|m|=0.000 μB
SCF converged after 18 iterations
Magnetization: 0.0000 μB (122.0000 up, 122.0000 down)
Absolute magnetization: 0.0000 μB (∫|ρ↑−ρ↓|, with the PAW one-centre terms)
E sigma→0 (E₀):  -38928.906624 eV

Our DFT code, spin-polarised r²SCAN, polymorph S4, seeded moments: parallel (some lines and columns)
Crystal: 36 atoms, lattice volume = 490.073 Å³
Starting moments: Σ|m| = 36 μB on 36 of 36 sites
SCF iter   1: F=-38909.025149 eV  dr2=5.08e1  M=0.000 μB ∫|m|=3.428 μB
SCF iter   2: F=-38924.286812 eV  dr2=1.56e1  M=0.000 μB ∫|m|=2.401 μB
SCF iter  10: F=-38929.103840 eV  dr2=2.40e-5  M=0.000 μB ∫|m|=0.044 μB
SCF iter  18: F=-38929.103924 eV  dr2=9.66e-11  M=0.000 μB ∫|m|=0.000 μB
SCF converged after 18 iterations
Magnetization: 0.0000 μB (122.0000 up, 122.0000 down)
Absolute magnetization: 0.0000 μB (∫|ρ↑−ρ↓|, with the PAW one-centre terms)
E sigma→0 (E₀):  -38929.103924 eV

Our DFT code, spin-polarised r²SCAN, polymorph S4, seeded moments: opposed 1 (some lines and columns)
Crystal: 36 atoms, lattice volume = 490.073 Å³
Starting moments: Σ|m| = 36 μB on 36 of 36 sites
SCF iter   1: F=-38908.496469 eV  dr2=5.01e1  M=0.000 μB ∫|m|=5.638 μB
SCF iter   2: F=-38923.741769 eV  dr2=1.54e1  M=0.000 μB ∫|m|=4.667 μB
SCF iter  10: F=-38929.103809 eV  dr2=2.26e-5  M=0.000 μB ∫|m|=0.048 μB
SCF iter  18: F=-38929.103924 eV  dr2=6.89e-11  M=0.000 μB ∫|m|=0.000 μB
SCF converged after 18 iterations
Magnetization: 0.0000 μB (122.0000 up, 122.0000 down)
Absolute magnetization: 0.0000 μB (∫|ρ↑−ρ↓|, with the PAW one-centre terms)
E sigma→0 (E₀):  -38929.103924 eV

Our DFT code, spin-polarised r²SCAN, polymorph S4, seeded moments: opposed 2 (some lines and columns)
Crystal: 36 atoms, lattice volume = 490.073 Å³
Starting moments: Σ|m| = 36 μB on 36 of 36 sites
SCF iter   1: F=-38908.484882 eV  dr2=5.03e1  M=0.000 μB ∫|m|=5.050 μB
SCF iter   2: F=-38923.819321 eV  dr2=1.54e1  M=0.000 μB ∫|m|=4.104 μB
SCF iter  10: F=-38929.103715 eV  dr2=1.13e-4  M=0.000 μB ∫|m|=0.056 μB
SCF iter  18: F=-38929.103924 eV  dr2=7.89e-11  M=0.000 μB ∫|m|=0.000 μB
SCF converged after 18 iterations
Magnetization: 0.0000 μB (122.0000 up, 122.0000 down)
Absolute magnetization: 0.0000 μB (∫|ρ↑−ρ↓|, with the PAW one-centre terms)
E sigma→0 (E₀):  -38929.103924 eV

Our DFT code, spin-polarised r²SCAN, polymorph S57, seeded moments: parallel (some lines and columns)
Crystal: 36 atoms, lattice volume = 438.610 Å³
Starting moments: Σ|m| = 36 μB on 36 of 36 sites
SCF iter   1: F=-38904.371965 eV  dr2=5.71e1  M=0.000 μB ∫|m|=3.417 μB
SCF iter   2: F=-38922.472896 eV  dr2=1.75e1  M=0.000 μB ∫|m|=2.381 μB
SCF iter  10: F=-38928.640397 eV  dr2=3.54e-5  M=0.000 μB ∫|m|=0.043 μB
SCF iter  18: F=-38928.640485 eV  dr2=1.81e-11  M=0.000 μB ∫|m|=0.000 μB
SCF converged after 18 iterations
Magnetization: 0.0000 μB (122.0000 up, 122.0000 down)
Absolute magnetization: 0.0000 μB (∫|ρ↑−ρ↓|, with the PAW one-centre terms)
E sigma→0 (E₀):  -38928.640485 eV

Our DFT code, spin-polarised r²SCAN, polymorph S57, seeded moments: opposed 1 (some lines and columns)
Crystal: 36 atoms, lattice volume = 438.610 Å³
Starting moments: Σ|m| = 36 μB on 36 of 36 sites
SCF iter   1: F=-38903.952394 eV  dr2=5.62e1  M=0.000 μB ∫|m|=5.623 μB
SCF iter   2: F=-38921.966688 eV  dr2=1.73e1  M=0.000 μB ∫|m|=4.606 μB
SCF iter  10: F=-38928.640414 eV  dr2=2.72e-5  M=0.000 μB ∫|m|=0.032 μB
SCF iter  18: F=-38928.640485 eV  dr2=3.24e-11  M=0.000 μB ∫|m|=0.000 μB
SCF converged after 18 iterations
Magnetization: 0.0000 μB (122.0000 up, 122.0000 down)
Absolute magnetization: 0.0000 μB (∫|ρ↑−ρ↓|, with the PAW one-centre terms)
E sigma→0 (E₀):  -38928.640485 eV

Our DFT code, spin-polarised r²SCAN, polymorph S57, seeded moments: opposed 2 (some lines and columns)
Crystal: 36 atoms, lattice volume = 438.610 Å³
Starting moments: Σ|m| = 36 μB on 36 of 36 sites
SCF iter   1: F=-38904.048467 eV  dr2=5.63e1  M=0.000 μB ∫|m|=5.007 μB
SCF iter   2: F=-38922.037699 eV  dr2=1.74e1  M=0.000 μB ∫|m|=4.067 μB
SCF iter  10: F=-38928.640404 eV  dr2=3.03e-5  M=0.000 μB ∫|m|=0.034 μB
SCF iter  18: F=-38928.640485 eV  dr2=2.47e-11  M=0.000 μB ∫|m|=0.000 μB
SCF converged after 18 iterations
Magnetization: 0.0000 μB (122.0000 up, 122.0000 down)
Absolute magnetization: 0.0000 μB (∫|ρ↑−ρ↓|, with the PAW one-centre terms)
E sigma→0 (E₀):  -38928.640485 eV

Our DFT code, spin-polarised r²SCAN, polymorph S7, seeded moments: parallel (some lines and columns)
Crystal: 36 atoms, lattice volume = 496.602 Å³
Starting moments: Σ|m| = 36 μB on 36 of 36 sites
SCF iter   1: F=-38907.541545 eV  dr2=5.35e1  M=0.000 μB ∫|m|=3.439 μB
SCF iter   2: F=-38923.696822 eV  dr2=1.66e1  M=0.000 μB ∫|m|=2.420 μB
SCF iter  10: F=-38928.955764 eV  dr2=2.45e-5  M=0.000 μB ∫|m|=0.047 μB
SCF iter  18: F=-38928.955858 eV  dr2=1.42e-10  M=0.000 μB ∫|m|=0.000 μB
SCF converged after 18 iterations
Magnetization: 0.0000 μB (122.0000 up, 122.0000 down)
Absolute magnetization: 0.0000 μB (∫|ρ↑−ρ↓|, with the PAW one-centre terms)
E sigma→0 (E₀):  -38928.955858 eV

Our DFT code, spin-polarised r²SCAN, polymorph S7, seeded moments: opposed 1 (some lines and columns)
Crystal: 36 atoms, lattice volume = 496.602 Å³
Starting moments: Σ|m| = 36 μB on 36 of 36 sites
SCF iter   1: F=-38907.020036 eV  dr2=5.27e1  M=0.000 μB ∫|m|=5.786 μB
SCF iter   2: F=-38923.176818 eV  dr2=1.63e1  M=0.000 μB ∫|m|=4.783 μB
SCF iter  10: F=-38928.955645 eV  dr2=2.62e-5  M=0.000 μB ∫|m|=0.069 μB
SCF iter  18: F=-38928.955858 eV  dr2=1.19e-10  M=0.000 μB ∫|m|=0.000 μB
SCF converged after 18 iterations
Magnetization: 0.0000 μB (122.0000 up, 122.0000 down)
Absolute magnetization: 0.0000 μB (∫|ρ↑−ρ↓|, with the PAW one-centre terms)
E sigma→0 (E₀):  -38928.955858 eV

Our DFT code, spin-polarised r²SCAN, polymorph S7, seeded moments: opposed 2 (some lines and columns)
Crystal: 36 atoms, lattice volume = 496.602 Å³
Starting moments: Σ|m| = 36 μB on 36 of 36 sites
SCF iter   1: F=-38907.079510 eV  dr2=5.29e1  M=0.000 μB ∫|m|=5.022 μB
SCF iter   2: F=-38923.304654 eV  dr2=1.63e1  M=0.000 μB ∫|m|=4.103 μB
SCF iter  10: F=-38928.955690 eV  dr2=3.27e-5  M=0.000 μB ∫|m|=0.057 μB
SCF iter  18: F=-38928.955858 eV  dr2=1.34e-10  M=0.000 μB ∫|m|=0.000 μB
SCF converged after 18 iterations
Magnetization: 0.0000 μB (122.0000 up, 122.0000 down)
Absolute magnetization: 0.0000 μB (∫|ρ↑−ρ↓|, with the PAW one-centre terms)
E sigma→0 (E₀):  -38928.955858 eV
